# A search for the first reaction for F1-8: Cs3MgZnNiF9

Its self-consistent runs, the preliminary ones and those for corrections included. Energies and band edges depend on the cutoff and k-points, and different programs and functionals share no zero
| Program | Functional | Cutoff (eV) | Cell | Å³/atom | k-points | Energy (eV) | Pressure (GPa) | Largest force (eV/Å) |
| --- | --- | --- | --- | --- | --- | --- | --- | --- |
| VASP | r2scan+rvv10 (spin) | 500 | Mg2F4 | 10.788 | 20 | −42.61829 |  | 0.0567 |
| VASP | r2scan+rvv10 | 600 | Mg2F4 | 10.663 | 16 | −42.62235 | −0.072 | 0.0026 |
| VASP | r2scan+rvv10 | 600 | Mg2F4 | 10.663 | 63 | −42.62247 | −0.071 | 0.0030 |
| VASP | r2scan+rvv10 (spin) | 500 | Cs8Mg6F20 | 17.895 | 6 | −409.44500 |  | 0.1257 |
| VASP | r2scan+rvv10 | 600 | Cs8Mg6F20 | 17.417 | 6 | −409.43666 | 0.024 | 0.0056 |
| VASP | r2scan+rvv10 | 600 | Cs8Mg6F20 | 17.417 | 15 | −409.44080 | 0.031 | 0.0056 |
| VASP | r2scan+rvv10 (spin) | 500 | Cs2Ni2F6 | 17.634 | 9 | −120.29182 |  | 0.0283 |
| VASP | r2scan+rvv10 (spin) | 600 | Cs2Ni2F6 | 16.860 | 6 | −120.33778 | 0.087 | 0.0014 |
| VASP | r2scan+rvv10 | 500 | Cs2Ni2F6 | 16.860 | 9 | −116.00365 |  | 0.0495 |
| VASP | r2scan+rvv10 (spin) | 500 | Cs2Ni2F6 | 16.860 | 9 | −120.31412 |  | 0.0164 |
| VASP | r2scan+rvv10 (spin) | 500 | Cs2Ni2F6 | 16.860 | 9 | −120.29756 |  | 0.0174 |
| VASP | r2scan+rvv10 (spin) | 500 | Cs4Ni4F12 | 16.860 | 12 | −240.60492 |  | 0.0279 |
| VASP | r2scan+rvv10 (spin) | 500 | Cs2Ni2F6 | 16.860 | 12 | −120.31647 |  | 0.0155 |
| VASP | r2scan+rvv10 (spin) | 600 | Cs2Ni2F6 | 16.860 | 20 | −120.33827 | 0.107 | 0.0018 |
| VASP | r2scan+rvv10 (spin) | 500 | Cs3Zn3F9 | 16.471 | 5 | −172.07350 |  | 0.0624 |
| VASP | r2scan+rvv10 | 600 | Cs3Zn3F9 | 16.168 | 4 | −172.04168 | 0.020 | 0.0035 |
| VASP | r2scan+rvv10 | 600 | Cs3Zn3F9 | 16.168 | 16 | −172.04210 | 0.034 | 0.0036 |
| VASP | r2scan+rvv10 (spin) | 500 | Cs1O8 | 15.114 | 14 | −75.09154 |  | 0.8669 |
| VASP | r2scan+rvv10 (spin) | 600 | Cs1O8 | 15.416 | 21 | −75.75474 | −0.002 | 0.0258 |
| VASP | r2scan+rvv10 | 500 | Cs1O8 | 15.416 | 24 | −74.55627 |  | 1.2172 |
| VASP | r2scan+rvv10 (spin) | 500 | Cs1O8 | 15.416 | 24 | −75.82797 |  | 0.7443 |
| VASP | r2scan+rvv10 (spin) | 500 | Cs1O8 | 15.416 | 24 | −75.82797 |  | 0.7405 |
| VASP | r2scan+rvv10 (spin) | 500 | Cs1O8 | 15.416 | 36 | −75.71515 |  | 0.6217 |
| VASP | r2scan+rvv10 (spin) | 500 | Cs2O16 | 15.416 | 14 | −151.71009 |  | 1.1189 |
| VASP | r2scan+rvv10 (spin) | 500 | Cs1O8 | 15.416 | 23 | −75.82616 |  | 0.7411 |
| VASP | r2scan+rvv10 (spin) | 500 | Cs2O16 | 15.416 | 14 | −151.36497 |  | 2.0917 |
| VASP | r2scan+rvv10 (spin) | 600 | Cs2O16 | 16.009 | 14 | −151.79882 | −0.030 | 0.0190 |
| VASP | r2scan+rvv10 | 600 | Cs1O8 | 13.403 | 14 | −75.28097 | 0.003 | 0.0325 |
| VASP | r2scan+rvv10 | 600 | Cs1O8 | 13.511 | 24 | −75.25684 | −0.046 | 0.0256 |
| VASP | r2scan+rvv10 (spin) | 600 | Cs2O16 | 16.009 | 53 | −151.79702 | −0.179 | 0.0172 |
| VASP | r2scan+rvv10 (spin) | 500 | Cs1O8 | 16.009 | 33 | −75.55148 |  | 1.5695 |
| VASP | r2scan+rvv10 (spin) | 500 | Cs1O8 | 16.009 | 33 | −75.88630 |  | 1.7315 |
| VASP | r2scan+rvv10 (spin) | 500 | Cs1O8 | 16.009 | 33 | −75.74281 |  | 1.6960 |
| VASP | r2scan+rvv10 (spin) | 500 | Cs1O8 | 16.009 | 33 | −75.90305 |  | 0.0982 |
| VASP | r2scan+rvv10 (spin) | 500 | Cs1O8 | 16.009 | 33 | −75.88630 |  | 1.7289 |
| VASP | r2scan+rvv10 (spin) | 500 | Cs2O16 | 16.009 | 20 | −151.76973 |  | 0.0899 |
| VASP | r2scan+rvv10 (spin) | 500 | Cs1O8 | 16.009 | 33 | −75.55595 |  | 1.5723 |
| VASP | r2scan+rvv10 (spin) | 500 | Cs1O8 | 16.009 | 51 | −75.84575 |  | 1.2400 |
| VASP | r2scan+rvv10 (spin) | 500 | Cs2O16 | 16.009 | 18 | −151.79786 |  | 0.1066 |
| VASP | r2scan+rvv10 (spin) | 600 | Cs1O8 | 15.945 | 14 | −75.91494 | −0.057 | 0.0105 |
| VASP | r2scan+rvv10 (spin) | 600 | Cs1O8 | 15.792 | 21 | −75.91527 | 0.034 | 0.0243 |
| VASP | r2scan+rvv10 (spin) | 600 | Cs1O8 | 15.792 | 44 | −75.91524 | −0.025 | 0.0232 |
| VASP | r2scan+rvv10 (spin) | 500 | Cs2Ni1F6 | 20.549 | 4 | −104.42914 |  | 0.0516 |
| VASP | r2scan+rvv10 | 600 | Cs2Ni1F6 | 18.831 | 3 | −104.52440 | −0.008 | 0.0035 |
| VASP | r2scan+rvv10 | 600 | Cs2Ni1F6 | 18.831 | 10 | −104.52411 | −0.038 | 0.0019 |
